# A comparison of methods: Na2Li3In2Cu3Ag2Sn4S2O12 (part 2 of 2)

The nominal charges in Na2Li3In2Cu3Ag2Sn4S2O12 are Na +1, Li +1, In +1, Cu +1, Ag +1, Sn +4, S -2 and O -2.

VASP's OUTCAR for SnO2, relaxed in r2SCAN+D3(BJ)
  FREE ENERGIE OF THE ION-ELECTRON SYSTEM (eV)
  ---------------------------------------------------
  free  energy   TOTEN  =       -85.40254947 eV
  energy  without entropy=      -85.40254947  energy(sigma->0) =      -85.40254947
 Edisp (eV)   -0.62669
  in kB      -2.42099    -2.42099    -2.58843    -0.00000     0.00000     0.00000
  external pressure =       -2.48 kB  Pullay stress =        0.00 kB
 VOLUME and BASIS-vectors are now :
 -----------------------------------------------------------------------------
  energy-cutoff  :      600.00
  volume of cell :       72.13
      direct lattice vectors                 reciprocal lattice vectors
     0.000000000  0.000000000  3.198046116     0.000000000  0.000000000  0.312690926
     4.749246344  0.000000000  0.000000000     0.210559724  0.000000000  0.000000000
     0.000000000  4.749246344  0.000000000     0.000000000  0.210559724  0.000000000
  length of vectors
     3.198046116  4.749246344  4.749246344     0.312690926  0.210559724  0.210559724

VASP's OUTCAR for SnO2, relaxed in r2SCAN+D4
  FREE ENERGIE OF THE ION-ELECTRON SYSTEM (eV)
  ---------------------------------------------------
  free  energy   TOTEN  =       -85.37565831 eV
  energy  without entropy=      -85.37565831  energy(sigma->0) =      -85.37565831
  Edisp (eV):   -0.59931
  in kB      -2.44747    -2.44747    -2.63681    -0.00000     0.00000     0.00000
  external pressure =       -2.51 kB  Pullay stress =        0.00 kB
 VOLUME and BASIS-vectors are now :
 -----------------------------------------------------------------------------
  energy-cutoff  :      600.00
  volume of cell :       72.18
      direct lattice vectors                 reciprocal lattice vectors
     0.000000000  0.000000000  3.198608240     0.000000000  0.000000000  0.312635973
     4.750435392  0.000000000  0.000000000     0.210507020  0.000000000  0.000000000
     0.000000000  4.750435392  0.000000000     0.000000000  0.210507020  0.000000000
  length of vectors
     3.198608240  4.750435392  4.750435392     0.312635973  0.210507020  0.210507020

VASP's OUTCAR for SnO2, relaxed in r2SCAN+rVV10
  FREE ENERGIE OF THE ION-ELECTRON SYSTEM (eV)
  ---------------------------------------------------
  free  energy   TOTEN  =       -83.34047095 eV
  energy  without entropy=      -83.34047095  energy(sigma->0) =      -83.34047095
  in kB      -1.64578    -1.64578    -1.64520    -0.00000     0.00000     0.00000
  external pressure =       -1.65 kB  Pullay stress =        0.00 kB
 VOLUME and BASIS-vectors are now :
 -----------------------------------------------------------------------------
  energy-cutoff  :      600.00
  volume of cell :       72.13
      direct lattice vectors                 reciprocal lattice vectors
     0.000000000  0.000000000  3.200562558     0.000000000  0.000000000  0.312445072
     4.747256960  0.000000000  0.000000000     0.210647961  0.000000000  0.000000000
     0.000000000  4.747256960  0.000000000     0.000000000  0.210647961  0.000000000
  length of vectors
     3.200562558  4.747256960  4.747256960     0.312445072  0.210647961  0.210647961

VASP's OUTCAR for InCuS2, relaxed in r2SCAN+D3(BJ)
  FREE ENERGIE OF THE ION-ELECTRON SYSTEM (eV)
  ---------------------------------------------------
  free  energy   TOTEN  =      -105.29615292 eV
  energy  without entropy=     -105.29615292  energy(sigma->0) =     -105.29615292
 Edisp (eV)   -1.26044
  in kB      -2.54082    -2.54082    -2.59870     0.00000     0.00000     0.00000
  external pressure =       -2.56 kB  Pullay stress =        0.00 kB
 VOLUME and BASIS-vectors are now :
 -----------------------------------------------------------------------------
  energy-cutoff  :      600.00
  volume of cell :      166.78
      direct lattice vectors                 reciprocal lattice vectors
    -5.489153541  0.000000000  0.000000000    -0.182177451  0.000000000 -0.090333129
     0.000000000  5.489153541 -0.000000000     0.000000000  0.182177451 -0.090333129
     2.744576770 -2.744576770 -5.535067841    -0.000000000  0.000000000 -0.180666259
  length of vectors
     5.489153541  5.489153541  6.760353490     0.203343792  0.203343792  0.180666259

VASP's OUTCAR for InCuS2, relaxed in r2SCAN+D4
  FREE ENERGIE OF THE ION-ELECTRON SYSTEM (eV)
  ---------------------------------------------------
  free  energy   TOTEN  =      -105.06265046 eV
  energy  without entropy=     -105.06265046  energy(sigma->0) =     -105.06265046
  Edisp (eV):   -1.02256
  in kB      -2.37445    -2.37445    -2.42907     0.00000     0.00000     0.00000
  external pressure =       -2.39 kB  Pullay stress =        0.00 kB
 VOLUME and BASIS-vectors are now :
 -----------------------------------------------------------------------------
  energy-cutoff  :      600.00
  volume of cell :      167.42
      direct lattice vectors                 reciprocal lattice vectors
    -5.496376582  0.000000000  0.000000000    -0.181938043  0.000000000 -0.090220449
     0.000000000  5.496376582 -0.000000000     0.000000000  0.181938043 -0.090220449
     2.748188291 -2.748188291 -5.541980821    -0.000000000  0.000000000 -0.180440899
  length of vectors
     5.496376582  5.496376582  6.768945944     0.203079248  0.203079248  0.180440899

VASP's OUTCAR for InCuS2, relaxed in r2SCAN+rVV10
  FREE ENERGIE OF THE ION-ELECTRON SYSTEM (eV)
  ---------------------------------------------------
  free  energy   TOTEN  =      -101.97650797 eV
  energy  without entropy=     -101.97650797  energy(sigma->0) =     -101.97650797
  in kB      -4.46869    -4.46869    -4.52921     0.00000    -0.00000     0.00000
  external pressure =       -4.49 kB  Pullay stress =        0.00 kB
 VOLUME and BASIS-vectors are now :
 -----------------------------------------------------------------------------
  energy-cutoff  :      600.00
  volume of cell :      167.75
      direct lattice vectors                 reciprocal lattice vectors
    -5.499505998  0.000000000  0.000000000    -0.181834514  0.000000000 -0.090148152
    -0.000000000  5.499505998  0.000000000    -0.000000000  0.181834514 -0.090148152
     2.749752999 -2.749752999 -5.546425423    -0.000000000  0.000000000 -0.180296303
  length of vectors
     5.499505998  5.499505998  6.773855481     0.202954378  0.202954378  0.180296303

VASP's OUTCAR for Li2SnO3 (C2/c), relaxed in r2SCAN+D3(BJ)
  FREE ENERGIE OF THE ION-ELECTRON SYSTEM (eV)
  ---------------------------------------------------
  free  energy   TOTEN  =      -128.35769715 eV
  energy  without entropy=     -128.35769715  energy(sigma->0) =     -128.35769715
 Edisp (eV)   -1.39404
  in kB      -1.87253    -2.16417    -1.91349     0.00000     0.00000     0.23477
  external pressure =       -1.98 kB  Pullay stress =        0.00 kB
 VOLUME and BASIS-vectors are now :
 -----------------------------------------------------------------------------
  energy-cutoff  :      600.00
  volume of cell :      114.14
      direct lattice vectors                 reciprocal lattice vectors
     2.634310867 -4.436293482  0.001656751     0.189755423 -0.112706700  0.075585251
     2.634310867  4.436293482  0.001656751     0.189755423  0.112706700  0.075585251
    -1.944764297 -0.000000000  4.882296059    -0.000128783  0.000000000  0.204770365
  length of vectors
     5.159486054  5.159486054  5.255370870     0.233287486  0.233287486  0.204770406

VASP's OUTCAR for Li2SnO3 (C2/c), relaxed in r2SCAN+D4
  FREE ENERGIE OF THE ION-ELECTRON SYSTEM (eV)
  ---------------------------------------------------
  free  energy   TOTEN  =      -127.77078970 eV
  energy  without entropy=     -127.77078970  energy(sigma->0) =     -127.77078970
  Edisp (eV):   -0.79614
  in kB      -2.58699    -2.07746    -2.71326     0.00000    -0.00000    -0.35468
  external pressure =       -2.46 kB  Pullay stress =        0.00 kB
 VOLUME and BASIS-vectors are now :
 -----------------------------------------------------------------------------
  energy-cutoff  :      600.00
  volume of cell :      115.20
      direct lattice vectors                 reciprocal lattice vectors
     2.650084464 -4.441509376 -0.003136809     0.188762922 -0.112574343  0.075773328
     2.650084464  4.441509376 -0.003136809     0.188762922  0.112574343  0.075773328
    -1.965297534  0.000000000  4.895856042     0.000241883 -0.000000000  0.204351469
  length of vectors
     5.172036644  5.172036644  5.275585350     0.232478000  0.232478000  0.204351612

VASP's OUTCAR for Li2SnO3 (C2/c), relaxed in r2SCAN+rVV10
  FREE ENERGIE OF THE ION-ELECTRON SYSTEM (eV)
  ---------------------------------------------------
  free  energy   TOTEN  =      -124.85041365 eV
  energy  without entropy=     -124.85041365  energy(sigma->0) =     -124.85041365
  in kB      -2.14784    -2.17957    -1.57447     0.00000     0.00000    -0.01008
  external pressure =       -1.97 kB  Pullay stress =        0.00 kB
 VOLUME and BASIS-vectors are now :
 -----------------------------------------------------------------------------
  energy-cutoff  :      600.00
  volume of cell :      114.92
      direct lattice vectors                 reciprocal lattice vectors
     2.643406610 -4.443873986  0.006636660     0.188958913 -0.112514442  0.076056556
     2.643406610  4.443873986  0.006636660     0.188958913  0.112514442  0.076056556
    -1.966837481 -0.000000000  4.886514620    -0.000513272  0.000000000  0.204438246
  length of vectors
     5.170653591  5.170653591  5.267492270     0.232700601  0.232700601  0.204438890

VASP's OUTCAR for Cu, relaxed in r2SCAN+D3(BJ)
  FREE ENERGIE OF THE ION-ELECTRON SYSTEM (eV)
  ---------------------------------------------------
  free  energy   TOTEN  =       -11.14445725 eV
  energy  without entropy=      -11.14296166  energy(sigma->0) =      -11.14370945
 Edisp (eV)   -0.29137
  in kB     -13.86825   -13.86825   -13.86825    -0.00000     0.00000     0.00000
  external pressure =      -13.87 kB  Pullay stress =        0.00 kB
 VOLUME and BASIS-vectors are now :
 -----------------------------------------------------------------------------
  energy-cutoff  :      600.00
  volume of cell :       11.13
      direct lattice vectors                 reciprocal lattice vectors
    -0.000000000  1.771993794  1.771993794    -0.282168031  0.282168031  0.282168031
     1.771993794 -0.000000000  1.771993794     0.282168031 -0.282168031  0.282168031
     1.771993794  1.771993794 -0.000000000     0.282168031  0.282168031 -0.282168031
  length of vectors
     2.505977656  2.505977656  2.505977656     0.488729366  0.488729366  0.488729366

VASP's OUTCAR for Cu, relaxed in r2SCAN+D4
  FREE ENERGIE OF THE ION-ELECTRON SYSTEM (eV)
  ---------------------------------------------------
  free  energy   TOTEN  =       -11.05715706 eV
  energy  without entropy=      -11.05565440  energy(sigma->0) =      -11.05640573
  Edisp (eV):   -0.20130
  in kB     -15.65933   -15.65933   -15.65933    -0.00000    -0.00000     0.00000
  external pressure =      -15.66 kB  Pullay stress =        0.00 kB
 VOLUME and BASIS-vectors are now :
 -----------------------------------------------------------------------------
  energy-cutoff  :      600.00
  volume of cell :       11.26
      direct lattice vectors                 reciprocal lattice vectors
     0.000000000  1.779123073  1.779123073    -0.281037331  0.281037331  0.281037331
     1.779123073  0.000000000  1.779123073     0.281037331 -0.281037331  0.281037331
     1.779123073  1.779123073  0.000000000     0.281037331  0.281037331 -0.281037331
  length of vectors
     2.516059980  2.516059980  2.516059980     0.486770936  0.486770936  0.486770936

VASP's OUTCAR for Cu, relaxed in r2SCAN+rVV10
  FREE ENERGIE OF THE ION-ELECTRON SYSTEM (eV)
  ---------------------------------------------------
  free  energy   TOTEN  =       -10.54702534 eV
  energy  without entropy=      -10.54551723  energy(sigma->0) =      -10.54627129
  in kB     -15.58934   -15.58934   -15.58934    -0.00000     0.00000     0.00000
  external pressure =      -15.59 kB  Pullay stress =        0.00 kB
 VOLUME and BASIS-vectors are now :
 -----------------------------------------------------------------------------
  energy-cutoff  :      600.00
  volume of cell :       11.29
      direct lattice vectors                 reciprocal lattice vectors
     0.000000000  1.780353167  1.780353167    -0.280843155  0.280843155  0.280843155
     1.780353167  0.000000000  1.780353167     0.280843155 -0.280843155  0.280843155
     1.780353167  1.780353167 -0.000000000     0.280843155  0.280843155 -0.280843155
  length of vectors
     2.517799594  2.517799594  2.517799594     0.486434613  0.486434613  0.486434613

VASP's OUTCAR for Ag, relaxed in r2SCAN+D3(BJ)
  FREE ENERGIE OF THE ION-ELECTRON SYSTEM (eV)
  ---------------------------------------------------
  free  energy   TOTEN  =       -19.54610202 eV
  energy  without entropy=      -19.54454098  energy(sigma->0) =      -19.54532150
 Edisp (eV)   -0.28274
  in kB      -8.78462    -8.78462    -8.78462    -0.00000     0.00000    -0.00000
  external pressure =       -8.78 kB  Pullay stress =        0.00 kB
 VOLUME and BASIS-vectors are now :
 -----------------------------------------------------------------------------
  energy-cutoff  :      600.00
  volume of cell :       16.85
      direct lattice vectors                 reciprocal lattice vectors
     0.000000000  2.034704187  2.034704187    -0.245735967  0.245735967  0.245735967
     2.034704187 -0.000000000  2.034704187     0.245735967 -0.245735967  0.245735967
     2.034704187  2.034704187 -0.000000000     0.245735967  0.245735967 -0.245735967
  length of vectors
     2.877506256  2.877506256  2.877506256     0.425627179  0.425627179  0.425627179

VASP's OUTCAR for Ag, relaxed in r2SCAN+D4
  FREE ENERGIE OF THE ION-ELECTRON SYSTEM (eV)
  ---------------------------------------------------
  free  energy   TOTEN  =       -19.46258950 eV
  energy  without entropy=      -19.46094642  energy(sigma->0) =      -19.46176796
  Edisp (eV):   -0.19684
  in kB      -8.58001    -8.58001    -8.58001     0.00000     0.00000    -0.00000
  external pressure =       -8.58 kB  Pullay stress =        0.00 kB
 VOLUME and BASIS-vectors are now :
 -----------------------------------------------------------------------------
  energy-cutoff  :      600.00
  volume of cell :       17.01
      direct lattice vectors                 reciprocal lattice vectors
    -0.000000000  2.041269701  2.041269701    -0.244945584  0.244945584  0.244945584
     2.041269701 -0.000000000  2.041269701     0.244945584 -0.244945584  0.244945584
     2.041269701  2.041269701 -0.000000000     0.244945584  0.244945584 -0.244945584
  length of vectors
     2.886791296  2.886791296  2.886791296     0.424258197  0.424258197  0.424258197

VASP's OUTCAR for Ag, relaxed in r2SCAN+rVV10
  FREE ENERGIE OF THE ION-ELECTRON SYSTEM (eV)
  ---------------------------------------------------
  free  energy   TOTEN  =       -18.76404645 eV
  energy  without entropy=      -18.76248357  energy(sigma->0) =      -18.76326501
  in kB      -8.49219    -8.49219    -8.49219    -0.00000     0.00000     0.00000
  external pressure =       -8.49 kB  Pullay stress =        0.00 kB
 VOLUME and BASIS-vectors are now :
 -----------------------------------------------------------------------------
  energy-cutoff  :      600.00
  volume of cell :       16.93
      direct lattice vectors                 reciprocal lattice vectors
    -0.000000000  2.038219312  2.038219312    -0.245312169  0.245312169  0.245312169
     2.038219312  0.000000000  2.038219312     0.245312169 -0.245312169  0.245312169
     2.038219312  2.038219312 -0.000000000     0.245312169  0.245312169 -0.245312169
  length of vectors
     2.882477394  2.882477394  2.882477394     0.424893140  0.424893140  0.424893140

VASP's OUTCAR for Na3LiSn2O6, relaxed in r2SCAN+D3(BJ)
  FREE ENERGIE OF THE ION-ELECTRON SYSTEM (eV)
  ---------------------------------------------------
  free  energy   TOTEN  =      -125.53695800 eV
  energy  without entropy=     -125.53695800  energy(sigma->0) =     -125.53695800
 Edisp (eV)   -1.37946
  in kB      -2.15115    -2.12627    -1.89979    -0.00000    -0.00000     0.03948
  external pressure =       -2.06 kB  Pullay stress =        0.00 kB
 VOLUME and BASIS-vectors are now :
 -----------------------------------------------------------------------------
  energy-cutoff  :      600.00
  volume of cell :      135.12
      direct lattice vectors                 reciprocal lattice vectors
     2.701013719 -4.676699507  0.000057700     0.185114356 -0.106913005  0.062124937
     2.701013719  4.676699507  0.000057700     0.185114356  0.106913005  0.062124937
    -1.794870946  0.000000000  5.348196622    -0.000003994 -0.000000000  0.186977574
  length of vectors
     5.400647498  5.400647498  5.641344594     0.222614517  0.222614517  0.186977574

VASP's OUTCAR for Na3LiSn2O6, relaxed in r2SCAN+D4
  FREE ENERGIE OF THE ION-ELECTRON SYSTEM (eV)
  ---------------------------------------------------
  free  energy   TOTEN  =      -124.88462584 eV
  energy  without entropy=     -124.88462584  energy(sigma->0) =     -124.88462584
  Edisp (eV):   -0.71871
  in kB      -1.83554    -1.90407    -2.24315    -0.00000    -0.00000    -0.01303
  external pressure =       -1.99 kB  Pullay stress =        0.00 kB
 VOLUME and BASIS-vectors are now :
 -----------------------------------------------------------------------------
  energy-cutoff  :      600.00
  volume of cell :      136.22
      direct lattice vectors                 reciprocal lattice vectors
     2.707193548 -4.687370621 -0.000567798     0.184706104 -0.106669611  0.061946493
     2.707193548  4.687370621 -0.000567798     0.184706104  0.106669611  0.061946493
    -1.800217280  0.000000000  5.367714975     0.000039077 -0.000000000  0.186312118
  length of vectors
     5.412978900  5.412978900  5.661549815     0.222108349  0.222108349  0.186312122

VASP's OUTCAR for Na3LiSn2O6, relaxed in r2SCAN+rVV10
  FREE ENERGIE OF THE ION-ELECTRON SYSTEM (eV)
  ---------------------------------------------------
  free  energy   TOTEN  =      -121.48555526 eV
  energy  without entropy=     -121.48555526  energy(sigma->0) =     -121.48555526
  in kB      -1.59418    -1.43282    -1.77953     0.00000     0.00000     0.01721
  external pressure =       -1.60 kB  Pullay stress =        0.00 kB
 VOLUME and BASIS-vectors are now :
 -----------------------------------------------------------------------------
  energy-cutoff  :      600.00
  volume of cell :      135.72
      direct lattice vectors                 reciprocal lattice vectors
     2.704429494 -4.682316697  0.001298508     0.184852063 -0.106784746  0.062092705
     2.704429494  4.682316697  0.001298508     0.184852063  0.106784746  0.062092705
    -1.799829153  0.000000000  5.358151713    -0.000089595 -0.000000000  0.186601425
  length of vectors
     5.407220194  5.407220194  5.652360106     0.222325822  0.222325822  0.186601446

VASP's OUTCAR for NaInSnO4, relaxed in r2SCAN+D3(BJ)
  FREE ENERGIE OF THE ION-ELECTRON SYSTEM (eV)
  ---------------------------------------------------
  free  energy   TOTEN  =      -356.02720051 eV
  energy  without entropy=     -356.02720051  energy(sigma->0) =     -356.02720051
 Edisp (eV)   -3.04565
  in kB      -2.54365    -1.53709    -1.42927     0.00000     0.00000     0.00000
  external pressure =       -1.84 kB  Pullay stress =        0.00 kB
 VOLUME and BASIS-vectors are now :
 -----------------------------------------------------------------------------
  energy-cutoff  :      600.00
  volume of cell :      339.89
      direct lattice vectors                 reciprocal lattice vectors
    -3.168076003  0.000000000  0.000000000    -0.315648993  0.000000000  0.000000000
     0.000000000  0.000000000 -9.512753659     0.000000000  0.000000000 -0.105122033
     0.000000000-11.278275649  0.000000000     0.000000000 -0.088666036  0.000000000
  length of vectors
     3.168076003  9.512753659 11.278275649     0.315648993  0.105122033  0.088666036

VASP's OUTCAR for NaInSnO4, relaxed in r2SCAN+D4
  FREE ENERGIE OF THE ION-ELECTRON SYSTEM (eV)
  ---------------------------------------------------
  free  energy   TOTEN  =      -355.24233821 eV
  energy  without entropy=     -355.24233821  energy(sigma->0) =     -355.24233821
  Edisp (eV):   -2.25095
  in kB      -2.94237    -1.56699    -1.55395     0.00000     0.00000     0.00000
  external pressure =       -2.02 kB  Pullay stress =        0.00 kB
 VOLUME and BASIS-vectors are now :
 -----------------------------------------------------------------------------
  energy-cutoff  :      600.00
  volume of cell :      341.18
      direct lattice vectors                 reciprocal lattice vectors
    -3.170848556  0.000000000  0.000000000    -0.315372993 -0.000000000 -0.000000000
     0.000000000  0.000000000 -9.528218664    -0.000000000 -0.000000000 -0.104951412
     0.000000000-11.292507148  0.000000000    -0.000000000 -0.088554294 -0.000000000
  length of vectors
     3.170848556  9.528218664 11.292507148     0.315372993  0.104951412  0.088554294

VASP's OUTCAR for NaInSnO4, relaxed in r2SCAN+rVV10
  FREE ENERGIE OF THE ION-ELECTRON SYSTEM (eV)
  ---------------------------------------------------
  free  energy   TOTEN  =      -346.32806821 eV
  energy  without entropy=     -346.32806821  energy(sigma->0) =     -346.32806821
  in kB      -2.27255    -2.01608    -1.72660     0.00000     0.00000     0.00000
  external pressure =       -2.01 kB  Pullay stress =        0.00 kB
 VOLUME and BASIS-vectors are now :
 -----------------------------------------------------------------------------
  energy-cutoff  :      600.00
  volume of cell :      340.20
      direct lattice vectors                 reciprocal lattice vectors
    -3.169206454  0.000000000  0.000000000    -0.315536401 -0.000000000 -0.000000000
     0.000000000  0.000000000 -9.514754407    -0.000000000 -0.000000000 -0.105099928
     0.000000000-11.281946681  0.000000000    -0.000000000 -0.088637185 -0.000000000
  length of vectors
     3.169206454  9.514754407 11.281946681     0.315536401  0.105099928  0.088637185

VASP's OUTCAR for Li2SnO3 (form 2), relaxed in r2SCAN+D3(BJ)
  FREE ENERGIE OF THE ION-ELECTRON SYSTEM (eV)
  ---------------------------------------------------
  free  energy   TOTEN  =      -256.57653273 eV
  energy  without entropy=     -256.57653273  energy(sigma->0) =     -256.57653273
 Edisp (eV)   -2.71957
  in kB      -2.16181    -1.93994    -2.23449     0.00000     0.00000    -0.00652
  external pressure =       -2.11 kB  Pullay stress =        0.00 kB
 VOLUME and BASIS-vectors are now :
 -----------------------------------------------------------------------------
  energy-cutoff  :      600.00
  volume of cell :      233.95
      direct lattice vectors                 reciprocal lattice vectors
    -5.261753975  0.000000000  0.001846422    -0.190062848 -0.109470608 -0.034631662
    -2.630876988  4.567436053  0.000923211     0.000000000  0.218941215  0.000000000
     1.773869604  0.000000000 -9.735216074    -0.000036048 -0.000000000 -0.102726425
  length of vectors
     5.261754299  5.270956903  9.895506322     0.222051913  0.218941215  0.102726431

VASP's OUTCAR for Li2SnO3 (form 2), relaxed in r2SCAN+D4
  FREE ENERGIE OF THE ION-ELECTRON SYSTEM (eV)
  ---------------------------------------------------
  free  energy   TOTEN  =      -255.43194496 eV
  energy  without entropy=     -255.43194496  energy(sigma->0) =     -255.43194496
  Edisp (eV):   -1.55581
  in kB      -2.02921    -1.81223    -1.75481     0.00000     0.00000    -0.01670
  external pressure =       -1.87 kB  Pullay stress =        0.00 kB
 VOLUME and BASIS-vectors are now :
 -----------------------------------------------------------------------------
  energy-cutoff  :      600.00
  volume of cell :      235.80
      direct lattice vectors                 reciprocal lattice vectors
    -5.271985515  0.000000000  0.003801632    -0.189706790 -0.109214528 -0.034577521
    -2.635992758  4.578145484  0.001900816     0.000000000  0.218429057  0.000000000
     1.780933550  0.000000000 -9.770948929    -0.000073810 -0.000000000 -0.102357658
  length of vectors
     5.271986886  5.282790693  9.931926666     0.221612465  0.218429057  0.102357685

VASP's OUTCAR for Li2SnO3 (form 2), relaxed in r2SCAN+rVV10
  FREE ENERGIE OF THE ION-ELECTRON SYSTEM (eV)
  ---------------------------------------------------
  free  energy   TOTEN  =      -249.58629227 eV
  energy  without entropy=     -249.58629227  energy(sigma->0) =     -249.58629227
  in kB      -1.18165    -1.56435    -1.84812     0.00000     0.00000    -0.04289
  external pressure =       -1.53 kB  Pullay stress =        0.00 kB
 VOLUME and BASIS-vectors are now :
 -----------------------------------------------------------------------------
  energy-cutoff  :      600.00
  volume of cell :      235.23
      direct lattice vectors                 reciprocal lattice vectors
    -5.269546947 -0.000000000 -0.002326310    -0.189754378 -0.109318004 -0.034559245
    -2.634773474  4.573812014 -0.001163155    -0.000000000  0.218636008  0.000000000
     1.777379993  0.000000000 -9.759056837     0.000045233 -0.000000000 -0.102460680
  length of vectors
     5.269547461  5.278426750  9.919590213     0.221701356  0.218636008  0.102460690

VASP's OUTCAR for NaInS2, relaxed in r2SCAN+D3(BJ)
  FREE ENERGIE OF THE ION-ELECTRON SYSTEM (eV)
  ---------------------------------------------------
  free  energy   TOTEN  =       -47.18559997 eV
  energy  without entropy=      -47.18559997  energy(sigma->0) =      -47.18559997
 Edisp (eV)   -0.59909
  in kB      -0.34472    -0.34472     0.02061    -0.00000     0.00000    -0.00000
  external pressure =       -0.22 kB  Pullay stress =        0.00 kB
 VOLUME and BASIS-vectors are now :
 -----------------------------------------------------------------------------
  energy-cutoff  :      600.00
  volume of cell :       81.80
      direct lattice vectors                 reciprocal lattice vectors
    -3.798490076  0.000000000 -0.000000000    -0.263262502 -0.151994676  0.101839991
     1.899245038 -3.289588902  0.000000000    -0.000000000 -0.303989352  0.050919995
     1.899245038  1.096529634  6.546216886    -0.000000000  0.000000000  0.152759986
  length of vectors
     3.798490076  3.798490076  6.903800726     0.320594620  0.308224549  0.152759986

VASP's OUTCAR for NaInS2, relaxed in r2SCAN+D4
  FREE ENERGIE OF THE ION-ELECTRON SYSTEM (eV)
  ---------------------------------------------------
  free  energy   TOTEN  =       -46.95597157 eV
  energy  without entropy=      -46.95597157  energy(sigma->0) =      -46.95597157
  Edisp (eV):   -0.36493
  in kB      -0.36838    -0.36838    -0.01843    -0.00000    -0.00000     0.00000
  external pressure =       -0.25 kB  Pullay stress =        0.00 kB
 VOLUME and BASIS-vectors are now :
 -----------------------------------------------------------------------------
  energy-cutoff  :      600.00
  volume of cell :       82.58
      direct lattice vectors                 reciprocal lattice vectors
    -3.808110223  0.000000000 -0.000000000    -0.262597441 -0.151610703  0.101386718
     1.904055111 -3.297920193  0.000000000    -0.000000000 -0.303221407  0.050693359
     1.904055111  1.099306731  6.575483266    -0.000000000  0.000000000  0.152080077
  length of vectors
     3.808110223  3.808110223  6.933316763     0.319722517  0.307429729  0.152080077

VASP's OUTCAR for NaInS2, relaxed in r2SCAN+rVV10
  FREE ENERGIE OF THE ION-ELECTRON SYSTEM (eV)
  ---------------------------------------------------
  free  energy   TOTEN  =       -45.68127211 eV
  energy  without entropy=      -45.68127211  energy(sigma->0) =      -45.68127211
  in kB      -0.21417    -0.21417    -0.26413     0.00000    -0.00000    -0.00000
  external pressure =       -0.23 kB  Pullay stress =        0.00 kB
 VOLUME and BASIS-vectors are now :
 -----------------------------------------------------------------------------
  energy-cutoff  :      600.00
  volume of cell :       82.35
      direct lattice vectors                 reciprocal lattice vectors
    -3.804405949  0.000000000  0.000000000    -0.262853127 -0.151758324  0.101475627
     1.902202974 -3.294712198  0.000000000    -0.000000000 -0.303516647  0.050737814
     1.902202974  1.098237399  6.569722068     0.000000000  0.000000000  0.152213441
  length of vectors
     3.804405949  3.804405949  6.927174719     0.320030714  0.307728258  0.152213441

VASP's OUTCAR for NaCu5S3, relaxed in r2SCAN+D3(BJ)
  FREE ENERGIE OF THE ION-ELECTRON SYSTEM (eV)
  ---------------------------------------------------
  free  energy   TOTEN  =      -175.27709034 eV
  energy  without entropy=     -175.27056011  energy(sigma->0) =     -175.27382522
 Edisp (eV)   -3.49134
  in kB      -6.98432    -6.98432    -6.61939     0.00000     0.00000     0.00000
  external pressure =       -6.86 kB  Pullay stress =        0.00 kB
 VOLUME and BASIS-vectors are now :
 -----------------------------------------------------------------------------
  energy-cutoff  :      600.00
  volume of cell :      278.66
      direct lattice vectors                 reciprocal lattice vectors
     6.764481287 -0.000000000  0.000000000     0.147830995  0.085350265  0.000000000
    -3.382240644  5.858212638  0.000000000     0.000000000  0.170700530  0.000000000
     0.000000000  0.000000000  7.032039183     0.000000000  0.000000000  0.142206261
  length of vectors
     6.764481287  6.764481287  7.032039183     0.170700530  0.170700530  0.142206261

VASP's OUTCAR for NaCu5S3, relaxed in r2SCAN+D4
  FREE ENERGIE OF THE ION-ELECTRON SYSTEM (eV)
  ---------------------------------------------------
  free  energy   TOTEN  =      -174.18955074 eV
  energy  without entropy=     -174.18308214  energy(sigma->0) =     -174.18631644
  Edisp (eV):   -2.36368
  in kB      -7.05196    -7.05196    -6.77535     0.00000    -0.00000    -0.00000
  external pressure =       -6.96 kB  Pullay stress =        0.00 kB
 VOLUME and BASIS-vectors are now :
 -----------------------------------------------------------------------------
  energy-cutoff  :      600.00
  volume of cell :      282.65
      direct lattice vectors                 reciprocal lattice vectors
     6.800774651 -0.000000000  0.000000000     0.147042073  0.084894780 -0.000000000
    -3.400387325  5.889643613  0.000000000     0.000000000  0.169789560 -0.000000000
     0.000000000  0.000000000  7.056666951    -0.000000000 -0.000000000  0.141709961
  length of vectors
     6.800774651  6.800774651  7.056666951     0.169789560  0.169789560  0.141709961

VASP's OUTCAR for NaCu5S3, relaxed in r2SCAN+rVV10
  FREE ENERGIE OF THE ION-ELECTRON SYSTEM (eV)
  ---------------------------------------------------
  free  energy   TOTEN  =      -167.02670781 eV
  energy  without entropy=     -167.02019468  energy(sigma->0) =     -167.02345125
  in kB      -9.04167    -9.04167    -8.44107     0.00000     0.00000     0.00000
  external pressure =       -8.84 kB  Pullay stress =        0.00 kB
 VOLUME and BASIS-vectors are now :
 -----------------------------------------------------------------------------
  energy-cutoff  :      600.00
  volume of cell :      283.37
      direct lattice vectors                 reciprocal lattice vectors
     6.807750711 -0.000000000  0.000000000     0.146891395  0.084807787 -0.000000000
    -3.403875356  5.895685059  0.000000000     0.000000000  0.169615573 -0.000000000
     0.000000000  0.000000000  7.060281983    -0.000000000 -0.000000000  0.141637402
  length of vectors
     6.807750711  6.807750711  7.060281983     0.169615573  0.169615573  0.141637402
